# A pull to the peak of the stress for F1-1: K6CaPbSe4O12F2

Its self-consistent runs, the preliminary ones and those for corrections included. Energies and band edges depend on the cutoff and k-points, and different programs and functionals share no zero. A gap that is reported also takes in k-points off these meshes
| Program | Functional | Cutoff (eV) | Cell | Å³/atom | k-points | Energy (eV) | Band edges on its mesh (eV) | Pressure (GPa) | Largest force (eV/Å) |
| --- | --- | --- | --- | --- | --- | --- | --- | --- | --- |
| Our DFT code | r2scan+rvv10 | 500 | K12Ca2Pb2Se8O24F4 | 16.947 | 7 | −106690.08281 | 4.7108 9.1807 | −0.000 | 0.0002 |
| Our DFT code | r2scan+rvv10 | 500 | K12Ca2Pb2Se8O24F4 | 16.947 | 26 | −106690.08264 | 4.7291 9.1747 | 0.000 | 0.0004 |
| Our DFT code | r2scan+rvv10 | 500 | K12Ca2Pb2Se8O24F4 | 17.021 | 10 | −106690.07110 | 4.6751 9.1404 | −0.133 | 0.0019 |
| Our DFT code | r2scan+rvv10 | 500 | K12Ca2Pb2Se8O24F4 | 17.191 | 10 | −106690.05391 | 4.5658 9.0466 | −0.492 | 0.0006 |
| Our DFT code | r2scan+rvv10 | 500 | K12Ca2Pb2Se8O24F4 | 17.191 | 10 | −106690.05191 | 4.5739 9.0427 | −0.531 | 0.0010 |
| Our DFT code | r2scan+rvv10 | 500 | K12Ca2Pb2Se8O24F4 | 17.020 | 10 | −106690.06350 | 4.6724 9.1499 | −0.148 | 0.0007 |
| Our DFT code | r2scan+rvv10 | 500 | K12Ca2Pb2Se8O24F4 | 17.020 | 10 | −106690.06026 | 4.7095 9.1625 | −0.122 | 0.0015 |
| Our DFT code | r2scan+rvv10 | 500 | K12Ca2Pb2Se8O24F4 | 17.020 | 10 | −106690.06159 | 4.6705 9.1318 | −0.184 | 0.0019 |
| Our DFT code | r2scan+rvv10 | 500 | K12Ca2Pb2Se8O24F4 | 17.014 | 10 | −106690.07223 | 4.6686 9.1382 | −0.133 | 0.0022 |
| Our DFT code | r2scan+rvv10 | 500 | K12Ca2Pb2Se8O24F4 | 17.010 | 10 | −106690.07222 | 4.6702 9.1399 | −0.128 | 0.0018 |
| Our DFT code | r2scan+rvv10 | 500 | K12Ca2Pb2Se8O24F4 | 17.188 | 10 | −106689.91321 | 4.5593 8.9363 | −0.472 | 0.0010 |
| Our DFT code | r2scan+rvv10 | 500 | K12Ca2Pb2Se8O24F4 | 17.260 | 10 | −106689.91366 | 4.5366 8.9528 | −0.485 | 0.0012 |
| Our DFT code | r2scan+rvv10 | 500 | K12Ca2Pb2Se8O24F4 | 17.237 | 10 | −106689.91871 | 4.5413 8.9392 | −0.502 | 0.0015 |
| Our DFT code | r2scan+rvv10 | 500 | K12Ca2Pb2Se8O24F4 | 17.223 | 10 | −106689.91894 | 4.5474 8.9402 | −0.490 | 0.0011 |
| Our DFT code | r2scan+rvv10 | 500 | K12Ca2Pb2Se8O24F4 | 17.483 | 10 | −106689.47512 | 4.4363 8.6690 | −0.753 | 0.0012 |
| Our DFT code | r2scan+rvv10 | 500 | K12Ca2Pb2Se8O24F4 | 17.560 | 10 | −106689.47786 | 4.3926 8.6465 | −0.855 | 0.0022 |
| Our DFT code | r2scan+rvv10 | 500 | K12Ca2Pb2Se8O24F4 | 17.561 | 10 | −106689.47800 | 4.3915 8.6436 | −0.865 | 0.0004 |
| Our DFT code | r2scan+rvv10 | 500 | K12Ca2Pb2Se8O24F4 | 17.875 | 10 | −106688.87800 | 4.2648 8.3871 | −0.862 | 0.0005 |
| Our DFT code | r2scan+rvv10 | 500 | K12Ca2Pb2Se8O24F4 | 17.951 | 10 | −106688.88210 | 4.2257 8.3608 | −0.979 | 0.0015 |
| Our DFT code | r2scan+rvv10 | 500 | K12Ca2Pb2Se8O24F4 | 18.322 | 10 | −106688.26726 | 4.0700 8.2133 | −0.948 | 0.0020 |
| Our DFT code | r2scan+rvv10 | 500 | K12Ca2Pb2Se8O24F4 | 18.412 | 10 | −106688.27815 | 4.0245 8.1671 | −1.015 | 0.0015 |
| Our DFT code | r2scan+rvv10 | 500 | K12Ca2Pb2Se8O24F4 | 18.413 | 10 | −106688.27967 | 4.0234 8.1703 | −0.998 | 0.0008 |
| Our DFT code | r2scan+rvv10 | 500 | K12Ca2Pb2Se8O24F4 | 18.415 | 10 | −106688.28057 | 4.0216 8.1735 | −0.986 | 0.0019 |
| Our DFT code | r2scan+rvv10 | 500 | K12Ca2Pb2Se8O24F4 | 18.864 | 10 | −106687.64983 | 3.8210 7.9628 | −1.026 | 0.0014 |
| Our DFT code | r2scan+rvv10 | 500 | K12Ca2Pb2Se8O24F4 | 18.888 | 10 | −106687.65367 | 3.8043 7.9450 | −1.041 | 0.0017 |
| Our DFT code | r2scan+rvv10 | 500 | K12Ca2Pb2Se8O24F4 | 18.904 | 10 | −106687.65430 | 3.7940 7.9351 | −1.052 | 0.0011 |
| Our DFT code | r2scan+rvv10 | 500 | K12Ca2Pb2Se8O24F4 | 19.378 | 10 | −106687.02871 | 3.6587 7.6632 | −0.767 | 0.0100 |
| Our DFT code | r2scan+rvv10 | 500 | K12Ca2Pb2Se8O24F4 | 19.585 | 10 | −106687.04717 | 3.5684 7.5869 | −1.017 | 0.0024 |
| Our DFT code | r2scan+rvv10 | 500 | K12Ca2Pb2Se8O24F4 | 19.575 | 10 | −106687.07673 | 3.5593 7.5645 | −0.646 | 0.0066 |
| Our DFT code | r2scan+rvv10 | 500 | K12Ca2Pb2Se8O24F4 | 19.485 | 10 | −106686.98737 | 3.5871 7.6093 | 0.011 | 0.0071 |
| Our DFT code | r2scan+rvv10 | 500 | K12Ca2Pb2Se8O24F4 | 19.579 | 10 | −106687.07908 | 3.5399 7.5812 | −0.551 | 0.0056 |
| Our DFT code | r2scan+rvv10 | 500 | K12Ca2Pb2Se8O24F4 | 19.591 | 10 | −106687.05907 | 3.5635 7.5420 | −0.726 | 0.0082 |
| Our DFT code | r2scan+rvv10 | 500 | K12Ca2Pb2Se8O24F4 | 19.589 | 10 | −106687.08149 | 3.5435 7.5655 | −0.613 | 0.0044 |
| Our DFT code | r2scan+rvv10 | 500 | K12Ca2Pb2Se8O24F4 | 19.595 | 10 | −106687.08238 | 3.5409 7.5635 | −0.615 | 0.0024 |
| Our DFT code | r2scan+rvv10 | 500 | K12Ca2Pb2Se8O24F4 | 19.615 | 10 | −106687.08471 | 3.5306 7.5577 | −0.622 | 0.0071 |
| Our DFT code | r2scan+rvv10 | 500 | K12Ca2Pb2Se8O24F4 | 19.676 | 10 | −106687.09088 | 3.5001 7.5321 | −0.666 | 0.0102 |
| Our DFT code | r2scan+rvv10 | 500 | K12Ca2Pb2Se8O24F4 | 19.814 | 10 | −106687.09891 | 3.4309 7.4887 | −0.756 | 0.0068 |
| Our DFT code | r2scan+rvv10 | 500 | K12Ca2Pb2Se8O24F4 | 19.855 | 10 | −106687.09974 | 3.4065 7.4743 | −0.779 | 0.0028 |
| Our DFT code | r2scan+rvv10 | 500 | K12Ca2Pb2Se8O24F4 | 19.920 | 10 | −106687.10155 | 3.3872 7.4294 | −0.667 | 0.0052 |
| Our DFT code | r2scan+rvv10 | 500 | K12Ca2Pb2Se8O24F4 | 18.661 | 10 | −106687.97222 | 3.9073 8.0617 | −1.034 | 0.0018 |
| Our DFT code | r2scan+rvv10 | 500 | K12Ca2Pb2Se8O24F4 | 19.143 | 10 | −106687.34036 | 3.7056 7.7840 | −0.858 | 0.0080 |
| Our DFT code | r2scan+rvv10 | 500 | K12Ca2Pb2Se8O24F4 | 19.286 | 10 | −106687.35218 | 3.6398 7.7269 | −1.037 | 0.0040 |
| Our DFT code | r2scan+rvv10 | 500 | K12Ca2Pb2Se8O24F4 | 19.269 | 10 | −106687.35247 | 3.6465 7.7346 | −1.010 | 0.0068 |
| Our DFT code | r2scan+rvv10 | 500 | K12Ca2Pb2Se8O24F4 | 18.783 | 10 | −106687.81437 | 3.8500 8.0014 | −1.051 | 0.0053 |
| Our DFT code | r2scan+rvv10 | 500 | K12Ca2Pb2Se8O24F4 | 19.087 | 10 | −106687.50339 | 3.7172 7.8189 | −0.948 | 0.0102 |
| Our DFT code | r2scan+rvv10 | 500 | K12Ca2Pb2Se8O24F4 | 19.140 | 10 | −106687.50531 | 3.6944 7.7961 | −1.020 | 0.0040 |
